# Thermal conductivity of the lattice: SrVPo3, polymorph S52

The DFT runs are in VASP (r²SCAN+rVV10).

The nominal charges in SrVPo3 are Sr +2, V +4 and Po -2.

Thermal conductivity of the lattice of polymorph S52, from three-phonon and isotope scattering in PET-MAD (phono3py, relaxation times, with the terms between branches)
| T (K) | Mean over directions (W/(m K)) | Share from coherence between branches |
| --- | --- | --- |
| 100 | 0.547 | 19% |
| 200 | 0.358 | 37% |
| 300 | 0.294 | 49% |
| 600 | 0.228 | 67% |
| 900 | 0.206 | 76% |

At 300 K, in W/(m K)
| Mean | Error bar | Along a | Along b | Along c | Mean with 30 nm grains |
| --- | --- | --- | --- | --- | --- |
| 0.29 | ±0.17 | 0.478 | 0.314 | 0.0961 | 0.278 |

Sources of the error bar of S52, added in quadrature
| Source | Arithmetic | Change (W/(m K)) |
| --- | --- | --- |
| Mesh, carried on to an endless one | (0.294 − 0.285)/(∛(324/126) − 1) | 0.024 |
| Range of the constants | 0.297 − 0.285 | 0.012 |
| The potential against DFT, in the particle part | 0.150 × (0.82²/0.72^3.5 − 1) | 0.168 |
| The potential against DFT, in the coherence | 0.144 × (1/√0.72 − 1) | 0.026 |

Diffusivity κ/C and effusivity √(κC) of S52, from the mean conductivity and the harmonic heat capacity
| T (K) | κ (W/(m K)) | C (MJ/(m³ K)) | Diffusivity (mm²/s) | Effusivity (W √s/(m² K)) |
| --- | --- | --- | --- | --- |
| 100 | 0.547 | 0.992 | 0.551 | 740 |
| 300 | 0.294 | 1.16 | 0.253 | 580 |
| 600 | 0.228 | 1.19 | 0.193 | 520 |

The modes of S52 at 300 K, with medians weighted by the heat carried as particles
| Median frequency (THz) | Speed (km/s) | Lifetime (ps) | Mean free path (nm) |
| --- | --- | --- | --- |
| 1.0 | 1.01 | 2.2 | 2.1 |

Anharmonicity of S52
| T (K) | Width ÷ frequency, capped at 100%, mean by heat capacity | Heat capacity in overdamped modes | Anharmonic share of the rms force |
| --- | --- | --- | --- |
| 100 | 2.5% | 0.0% | 23% |
| 300 | 7.7% | 0.0% | 41% |
| 600 | 15.3% | 0.0% | 51% |

The potential's forces over r²SCAN+rVV10's (with 2 of the cell's spins up and 2 down, and U = 2.20 eV on V, from the calculation of U), in a shaken cell of S52
| Part | Ratio | Rms miss |
| --- | --- | --- |
| Harmonic | 0.72 | 45% |
| Anharmonic | 0.82 | 60% |

Limits and warnings
The bar is the mean's alone, and covers the mesh and the range of the third-order constants, and the potential's difference from DFT. It doesn't cover the harmonic supercell's size, four-phonon scattering, the shift of frequencies with temperature or defects, which may matter more.
This is the lattice's part alone. If it is a metal, as in the DFT that relaxed it, the electrons carry heat too and scatter the phonons, and both are left out.
For these phonons DFT's structure of S52 was relaxed afresh in PET-MAD, which changed it by 0.1% in volume and up to 0.33 Å in an atom's place. The phonons are those of the result, which can differ from the search's structure too.
With the force constants interpolated between the supercell's own wave vectors, S52 has imaginary modes down to 0.08i THz, which are left out of any sum that meets them. At q = (0, 0, 1/3) in the conventional cell's reciprocal axes, interpolation gives 0.08i THz, and a supercell that holds that wave vector gives 0.16 THz. So that mode is an artefact of the interpolation.
The potential has no spins, so magnetic order, its heat capacity and its coupling to the lattice are left out.
In S52 41% of the rms force at 300 K isn't harmonic, so its values at that temperature and above are rough.
No separate long-range electric term is added to the phonons, so the splitting of longitudinal from transverse optical modes is missing at Γ and rough near it.
The values are for a perfect crystal, and assume that the phase survives at each temperature.

Potential
The potential here is PET-MAD (pet-mad-s v1.6.0), an open one that learned r²SCAN and covers these elements. It has no spin–orbit coupling, and no bar covers that. Po is given a mass of 208.98, and the heat and damage of radioactive decay are left out.

Wall time and hardware
The test of anharmonicity, the third-order constants and phono3py's three runs, in PET-MAD, for S52 (20 atoms in the cell): 1,069 s on 60 CPU cores, of which the potential used 32.
Three self-consistent points with forces in r²SCAN+rVV10 (VASP, without symmetry), for S52 (20 atoms in the cell): 259 min on 16 CPU cores.


